# Thermoelectric transport: KV12Ag2Au9O36, polymorph S374

The nominal charges in KV12Ag2Au9O36 are K +1, V +5, Ag +1, Au +1 and O -2.

Seebeck coefficient from the bands alone at 300 K, by net doping, for S374 with a gap of 2.22 eV, in μV/K (VASP, r²SCAN without spin–orbit coupling; BoltzTraP2; ± is the largest change with a tenth of the k-points left out)
| State | Carriers | 10¹⁸ per cm³ | 10¹⁹ | 10²⁰ | 10¹⁹, with the rate following the density of states |
| --- | --- | --- | --- | --- | --- |
| S374 | holes (too heavy for band transport) | +638 | +440 ± 2 | +241 | +405 |
| S374 | electrons (too heavy for band transport) | −662 | −463 ± 1 | −262 | −452 |

No power factor or zT
Neither is given for holes and electrons, since their scattering wasn't calculated.
